# A search for hops corrected by DFT for F3-1: K6CaPbSe4O12F2

Its self-consistent runs
| Program | Functional | Cutoff (eV) | Cell | Å³/atom | k-points | Energy (eV) | Pressure (GPa) | Largest force (eV/Å) |
| --- | --- | --- | --- | --- | --- | --- | --- | --- |
| VASP | r2scan+rvv10 (charge -1) | 600 | K11Ca2Pb2Se8O24F4 | 17.140 | 1 | −577.54989 | 1.227 | 0.3740 |
| VASP | r2scan+rvv10 (charge -1) | 600 | K11Ca2Pb2Se8O24F4 | 17.140 | 1 | −577.57267 | 0.944 | 0.0677 |
| VASP | r2scan+rvv10 (charge -1) | 600 | K11Ca2Pb2Se8O24F4 | 17.140 | 1 | −577.44244 | 1.587 | 0.4686 |
| VASP | r2scan+rvv10 (charge -1) | 600 | K11Ca2Pb2Se8O24F4 | 17.140 | 1 | −577.46710 | 1.215 | 0.0759 |
| VASP | r2scan+rvv10 (charge -1) | 600 | K11Ca2Pb2Se8O24F4 | 17.140 | 1 | −577.37251 | 1.740 | 0.4425 |
| VASP | r2scan+rvv10 (charge -1) | 600 | K11Ca2Pb2Se8O24F4 | 17.140 | 1 | −577.39826 | 1.318 | 0.0527 |
| VASP | r2scan+rvv10 (charge -1) | 600 | K11Ca2Pb2Se8O24F4 | 17.140 | 1 | −577.05742 | 1.679 | 0.4897 |
| VASP | r2scan+rvv10 (charge -1) | 600 | K11Ca2Pb2Se8O24F4 | 17.140 | 1 | −577.08850 | 1.284 | 0.0973 |
| VASP | r2scan+rvv10 (charge -1) | 600 | K11Ca2Pb2Se8O24F4 | 17.140 | 1 | −577.09474 | 1.260 | 0.0934 |
| VASP | r2scan+rvv10 (charge -1) | 600 | K11Ca2Pb2Se8O24F4 | 17.140 | 1 | −577.09674 | 1.440 | 0.4001 |
| VASP | r2scan+rvv10 (charge -1) | 600 | K11Ca2Pb2Se8O24F4 | 17.140 | 1 | −577.12905 | 1.212 | 0.0691 |
| VASP | r2scan+rvv10 (charge -1) | 600 | K11Ca2Pb2Se8O24F4 | 17.140 | 1 | −577.31733 | 1.690 | 0.5252 |
| VASP | r2scan+rvv10 (charge -1) | 600 | K11Ca2Pb2Se8O24F4 | 17.140 | 1 | −577.34644 | 1.301 | 0.1470 |
| VASP | r2scan+rvv10 (charge -1) | 600 | K11Ca2Pb2Se8O24F4 | 17.140 | 1 | −577.01937 | 1.680 | 0.4391 |
| VASP | r2scan+rvv10 (charge -1) | 600 | K11Ca2Pb2Se8O24F4 | 17.140 | 1 | −577.05230 | 1.393 | 0.0841 |
| VASP | r2scan+rvv10 (charge -1) | 600 | K11Ca2Pb2Se8O24F4 | 17.140 | 1 | −577.06135 | 1.401 | 0.1049 |
| VASP | r2scan+rvv10 (charge -1) | 600 | K11Ca2Pb2Se8O24F4 | 17.140 | 1 | −577.23665 | 1.491 | 0.3595 |
| VASP | r2scan+rvv10 (charge -1) | 600 | K11Ca2Pb2Se8O24F4 | 17.140 | 1 | −577.26495 | 1.172 | 0.0634 |
| VASP | r2scan+rvv10 (charge -1) | 600 | K11Ca2Pb2Se8O24F4 | 17.140 | 1 | −577.27180 | 1.155 | 0.0840 |
